# Inelastic neutron scattering: Al5Bi2Cl21, polymorph S477

The nominal charges in Al5Bi2Cl21 are Al +3, Bi +3 and Cl -1.

Inelastic neutron scattering of polymorph S477: peaks of a powder's coherent one-phonon spectrum at 20 K, from the learned potential's phonons, averaged over Q from 2 to 10 1/Å
A peak is a bin, 0.98 meV wide, that stands over three combined standard errors above the dip between it and any higher one. The search starts after the first bin that lies wholly above 0.1 THz, and at most the ten highest are listed. The spectrum is highest at 1.5 meV, with S = 1.2697 ±0.0370, but that bin doesn't pass this test, so the table omits it.
| Energy (meV) | THz | S (fm² per meV and atom) | Standard error of S over ten batches of directions |
| --- | --- | --- | --- |
| 5.4 | 1.30 | 0.7980 | ±0.0077 |
| 10.2 | 2.48 | 0.4386 | ±0.0056 |
| 14.1 | 3.42 | 0.3721 | ±0.0039 |
| 16.1 | 3.89 | 0.2701 | ±0.0042 |
| 21.0 | 5.07 | 0.2885 | ±0.0022 |
| 23.9 | 5.78 | 0.1994 | ±0.0030 |
| 25.8 | 6.25 | 0.1152 | ±0.0018 |
| 27.8 | 6.72 | 0.0789 | ±0.0011 |
| 29.7 | 7.19 | 0.0632 | ±0.0012 |
| 42.4 | 10.26 | 0.1234 | ±0.0022 |

Limits and warnings
The bars cover the sampling alone. Incoherent scattering, absorption, scattering by several phonons and the modes' widths are left out, as is which Q and E an instrument can reach.
With the force constants interpolated between the supercell's own wave vectors, S477 has imaginary modes down to 0.19i THz, which are left out of any sum that meets them. At q = (−2/9, −1/9, −1/9) in the conventional cell's reciprocal axes, interpolation gives 0.19i THz, and a supercell that holds that wave vector gives 0.36 THz. So that mode is an artefact of the interpolation.
In S477 54% of the rms force at 600 K isn't harmonic, so its values at that temperature and above are rough.
For Cl in S477 43% of the rms force isn't harmonic at 300 K, so that element's motion is rough from there.
No separate long-range electric term is added to the phonons, so the splitting of longitudinal from transverse optical modes is missing at Γ and rough near it.

Wall time and hardware
The phonons, the pair distributions and the neutron spectra together, in the learned potential, for S477 (28 atoms in the cell): 10 s on one H100 and 20 CPU cores, both shared with up to five other calculations.
